# Thermal conductivity of the lattice: Li4Fe2SnBr14, polymorph S270

The DFT runs are in VASP (r²SCAN+rVV10).

The nominal charges in Li4Fe2SnBr14 are Li +1, Fe +3, Sn +4 and Br -1.

Thermal conductivity of the lattice of polymorph S270, from three-phonon and isotope scattering in the learned potential (phono3py, relaxation times, with the terms between branches)
| T (K) | Mean over directions (W/(m K)) | Share from coherence between branches |
| --- | --- | --- |
| 100 | 1.01 | 9% |
| 200 | 0.576 | 29% |
| 300 | 0.462 | 42% |
| 600 | 0.362 | 64% |
| 900 | 0.335 | 74% |

At 300 K, in W/(m K)
| Mean | Error bar | Along a | Along b | Along c | Mean with 30 nm grains |
| --- | --- | --- | --- | --- | --- |
| 0.46 | ±0.07 | 0.379 | 0.548 | 0.438 | 0.388 |

Sources of the error bar of S270, added in quadrature
| Source | Arithmetic | Change (W/(m K)) |
| --- | --- | --- |
| Mesh, carried on to an endless one | (0.462 − 0.433)/(∛(324/108) − 1) | 0.066 |
| Range of the constants | 0.423 − 0.433 | −0.010 |
| The potential against DFT, in the particle part | 0.268 × (0.99²/1.02^3.5 − 1) | −0.023 |
| The potential against DFT, in the coherence | 0.194 × (1/√1.02 − 1) | −0.002 |

Diffusivity κ/C and effusivity √(κC) of S270, from the mean conductivity and the harmonic heat capacity
| T (K) | κ (W/(m K)) | C (MJ/(m³ K)) | Diffusivity (mm²/s) | Effusivity (W √s/(m² K)) |
| --- | --- | --- | --- | --- |
| 100 | 1.01 | 1.10 | 0.922 | 1060 |
| 300 | 0.462 | 1.47 | 0.315 | 820 |
| 600 | 0.362 | 1.52 | 0.238 | 740 |

The modes of S270 at 300 K, with medians weighted by the heat carried as particles
| Median frequency (THz) | Speed (km/s) | Lifetime (ps) | Mean free path (nm) |
| --- | --- | --- | --- |
| 0.7 | 1.37 | 6.7 | 9.3 |

Anharmonicity of S270
| T (K) | Width ÷ frequency, capped at 100%, mean by heat capacity | Heat capacity in overdamped modes | Anharmonic share of the rms force |
| --- | --- | --- | --- |
| 100 | 2.4% | 0.0% | 23% |
| 300 | 9.3% | 0.0% | 38% |
| 600 | 19.0% | 0.0% | 63% |

The potential's forces over r²SCAN+rVV10's (with parallel spins, and no U), in a shaken cell of S270
| Part | Ratio | Rms miss |
| --- | --- | --- |
| Harmonic | 1.02 | 4% |
| Anharmonic | 0.99 | 4% |

Limits and warnings
The bar is the mean's alone, and covers the mesh and the range of the third-order constants, and the potential's difference from DFT. It doesn't cover the harmonic supercell's size, four-phonon scattering, the shift of frequencies with temperature or defects, which may matter more.
In S270 the modes' widths at 300 K average 9% of their frequencies, counting none as over 100%, and modes wider than their frequency hold 0.0% of the heat capacity. The theory takes the widths to be small, so the value is far rougher than its bar.
The potential has no spins, so magnetic order, its heat capacity and its coupling to the lattice are left out.
In S270 63% of the rms force at 600 K isn't harmonic, so its values at that temperature and above are rough.
For Li in S270 60% of the rms force isn't harmonic at 300 K, so that element's motion is rough from there.
No separate long-range electric term is added to the phonons, so the splitting of longitudinal from transverse optical modes is missing at Γ and rough near it.
The values are for a perfect crystal, and assume that the phase survives at each temperature.

Wall time and hardware
The test of anharmonicity, the third-order constants and phono3py's three runs, in the learned potential, for S270 (21 atoms in the cell): 607 s on one H100 and 20 CPU cores, both shared with up to five other calculations.
Three self-consistent points with forces in r²SCAN+rVV10 (VASP, without symmetry), for S270 (21 atoms in the cell): 52 min on 16 CPU cores.






Further known sources of error: the Lorentzian lines, which overstate the terms between branches.